# A swap for F1-1: Ba12Mg7Be2As6Cl24

Its self-consistent runs, the preliminary ones and those for corrections included. Energies and band edges depend on the cutoff and k-points, and different programs and functionals share no zero. A gap that is reported also takes in k-points off these meshes
| Program | Functional | Cutoff (eV) | Cell | Å³/atom | k-points | Energy (eV) | Band edges on its mesh (eV) | Pressure (GPa) | Largest force (eV/Å) |
| --- | --- | --- | --- | --- | --- | --- | --- | --- | --- |
| Our DFT code | r2scan+rvv10 | 500 | Ba12Mg7Be2As6Cl24 | 28.406 | 6 | −140497.12375 | 5.6374 7.7148 | 0.040 | 0.0304 |
| Our DFT code | r2scan+rvv10 | 500 | Ba12Mg7Be2As6Cl24 | 28.422 | 6 | −140497.12495 | 5.6303 7.7082 | 0.000 | 0.0018 |
| Our DFT code | r2scan+rvv10 | 500 | Ba12Mg7Be2As6Cl24 | 28.422 | 18 | −140497.12853 | 5.6301 7.7079 | 0.001 | 0.0043 |
| Our DFT code | r2scan+rvv10 | 500 | Ba24Mg14Be4As12Cl48 | 28.422 | 3 | −280993.22584 | 5.7884 7.8830 | 0.011 | 0.0117 |
| Our DFT code | r2scan+rvv10 (spin) | 500 | Ba24Mg14Be4As12Cl48 | 28.422 | 3 | −280993.22584 | 5.7884 7.8830 | 0.011 | 0.0117 |
| Our DFT code | r2scan+rvv10 | 500 | Ba24Mg14Be4As12Cl48 | 28.422 | 3 | −280993.30376 | 5.7170 7.8205 | −0.014 | 0.0125 |
| Our DFT code | r2scan+rvv10 (spin) | 500 | Ba24Mg14Be4As12Cl48 | 28.422 | 3 | −280993.30376 | 5.7170 7.8205 | −0.014 | 0.0125 |
| Our DFT code | r2scan+rvv10 | 500 | Ba24Mg14Be4As12Cl48 | 28.422 | 3 | −280993.20148 | 5.6860 7.8372 | 0.040 | 0.0130 |
| Our DFT code | r2scan+rvv10 (spin) | 500 | Ba24Mg14Be4As12Cl48 | 28.422 | 3 | −280993.20148 | 5.6860 7.8372 | 0.040 | 0.0129 |
| Our DFT code | r2scan+rvv10 | 500 | Ba12Mg7Be2As6Cl24 | 28.422 | 10 | −140497.12855 | 5.6301 7.7079 | 0.001 | 0.0043 |
| Our DFT code | r2scan+rvv10 | 500 | Ba12Mg7Be2As6Cl24 | 28.422 | 6 | −140497.12495 | 5.6304 7.7082 |  |  |
| Our DFT code | r2scan+rvv10 | 500 | Ba12Mg7Be2As6Cl24 | 28.422 | 6 | −140497.12490 | 5.6304 7.7081 | 0.000 | 0.0018 |
| Our DFT code | r2scan+rvv10 | 500 | Ba24Mg14Be4As12Cl48 | 28.422 | 6 | −280993.30903 | 5.7167 7.8202 | −0.014 | 0.0125 |
| Our DFT code | r2scan+rvv10 | 500 | Ba24Mg14Be4As12Cl48 | 28.422 | 6 | −280993.23153 | 5.7959 7.8843 | 0.011 | 0.0120 |
| Our DFT code | r2scan+rvv10 | 500 | Ba24Mg14Be4As12Cl48 | 28.422 | 6 | −280993.20871 | 5.6857 7.8371 | 0.040 | 0.0138 |
| Our DFT code | r2scan+rvv10 | 500 | Ba24Mg14Be4As12Cl48 | 28.422 | 3 | −280994.24904 | 5.6239 7.7043 | 0.003 | 0.0191 |
